# Infrared spectrum and reflectivity: Na2Cu4TeCl8, polymorph F1

The nominal charges in Na2Cu4TeCl8 are Na +1, Cu +2, Te -2 and Cl -1. F1-1 changed in the relaxation for its vibrations, so these results are of the changed structure.

Settings, polymorph F1 of Na2Cu4TeCl8
Our DFT code, 500 eV, 0 K, no spin or spin–orbit coupling; structure and forces: r²SCAN+rVV10; field response: r²SCAN
state that was run: F1-1
error bars cover: for a frequency the k-mesh, cutoff, step and force noise, and for strengths the field's k-mesh; never the functional's error or temperature
not calculated: line widths, overtones, free carriers

Strongest infrared lines, then the highest, polymorph F1 of Na2Cu4TeCl8 (42 allowed)
cm⁻¹         symmetry  km/mol per formula unit  share  kinetic energy; motion
232.2        A         148                      8%     Cl 66%, Cu 27%; stretches Cu–Cl
189.6        A         147                      8%     Cl 67%, Na 18%; stretches Cu–Cl
251.4        A         124                      7%     Cl 84%
167.1        A         98.3                     6%     Cl 62%, Cu 18%
312.8        A         94.7                     5%     Cl 74%, Cu 26%; stretches Cu–Cl
319.5 ± 0.8  A         7.63                     0%     Cl 66%, Cu 34%; stretches Cu–Cl
275.9        A         16.6                     1%     Cl 68%, Cu 31%; stretches Cu–Cl
whole strength: 1751 ± 119 km/mol per formula unit (the bar is from the program's estimate for the Born charges)
widest bands in which a diagonal entry of the undamped permittivity is negative (a weak mode's narrow break can end one,
  so the unbroken band may be wider): 262–272 cm⁻¹ along x; 160–165 cm⁻¹ along y; 204–211 cm⁻¹ along z (any weak mode's break ends a band here, so with such breaks passed over the widest band can be much wider and lie elsewhere)
highest longitudinal mode: 321 cm⁻¹ (31.2 µm)
